# A search for the first reaction for F1-1: Er3Bi8Sb

Its self-consistent runs, the preliminary ones and those for corrections included. Energies and band edges depend on the cutoff and k-points, and different programs and functionals share no zero
| Program | Functional | Cutoff (eV) | Cell | Å³/atom | k-points | Energy (eV) | Pressure (GPa) | Largest force (eV/Å) |
| --- | --- | --- | --- | --- | --- | --- | --- | --- |
| VASP | r2scan+rvv10 (spin, 4f in the core) | 500 | Bi2Er3Sb1 | 29.958 | 7 | −249.05694 |  | 0.0378 |
| VASP | r2scan+rvv10 (4f in the core) | 600 | Bi2Er3Sb1 | 29.609 | 10 | −248.98572 | −0.036 | 0.0053 |
| VASP | r2scan+rvv10 (spin, 4f in the core) | 500 | Bi2Er3Sb1 | 29.609 | 19 | −248.99784 |  | 0.0073 |
| VASP | r2scan+rvv10 (4f in the core) | 500 | Bi2Er3Sb1 | 29.609 | 19 | −248.99785 |  | 0.0073 |
| VASP | r2scan+rvv10 (4f in the core) | 600 | Bi2Er3Sb1 | 29.609 | 31 | −248.99803 | −0.026 | 0.0020 |
| VASP | r2scan+rvv10 (spin, 4f in the core) | 500 | Er1Bi1 | 30.488 | 8 | −93.61970 |  | 0.0000 |
| VASP | r2scan+rvv10 (4f in the core) | 600 | Er1Bi1 | 30.141 | 20 | −93.66383 | −0.021 | 0.0000 |
| VASP | r2scan+rvv10 (spin, 4f in the core) | 500 | Er1Bi1 | 30.141 | 35 | −93.65984 |  | 0.0000 |
| VASP | r2scan+rvv10 (4f in the core) | 500 | Er1Bi1 | 30.141 | 35 | −93.65984 |  | 0.0000 |
| VASP | r2scan+rvv10 (4f in the core) | 600 | Er1Bi1 | 30.141 | 72 | −93.66587 | −0.040 | 0.0000 |
| VASP | r2scan+rvv10 (spin, 4f in the core) | 500 | Er5Sb4Bi1 | 29.444 | 5 | −340.25155 |  | 0.0893 |
| VASP | r2scan+rvv10 (4f in the core) | 600 | Er5Sb4Bi1 | 28.896 | 5 | −340.28909 | 0.014 | 0.0176 |
| VASP | r2scan+rvv10 (spin, 4f in the core) | 500 | Er5Sb4Bi1 | 28.896 | 14 | −340.37995 |  | 0.0302 |
| VASP | r2scan+rvv10 (4f in the core) | 500 | Er5Sb4Bi1 | 28.896 | 14 | −340.37995 |  | 0.0311 |
| VASP | r2scan+rvv10 (4f in the core) | 600 | Er5Sb4Bi1 | 28.896 | 24 | −340.35257 | −0.043 | 0.0106 |
| VASP | r2scan+rvv10 (spin, 4f in the core) | 500 | Bi1Er3Sb2 | 29.564 | 7 | −217.06347 |  | 0.0416 |
| VASP | r2scan+rvv10 (4f in the core) | 600 | Bi1Er3Sb2 | 29.068 | 10 | −216.99474 | 0.002 | 0.0042 |
| VASP | r2scan+rvv10 (spin, 4f in the core) | 500 | Bi1Er3Sb2 | 29.068 | 19 | −217.00798 |  | 0.0073 |
| VASP | r2scan+rvv10 (4f in the core) | 500 | Bi1Er3Sb2 | 29.068 | 19 | −217.00798 |  | 0.0074 |
| VASP | r2scan+rvv10 (4f in the core) | 600 | Bi1Er3Sb2 | 29.068 | 31 | −217.00690 | 0.011 | 0.0025 |
| VASP | r2scan+rvv10 (spin, 4f in the core) | 500 | Sb5Bi1Er6 | 29.317 | 9 | −402.10386 |  | 0.0382 |
| VASP | r2scan+rvv10 (4f in the core) | 600 | Sb5Bi1Er6 | 28.767 | 10 | −402.07844 | 0.006 | 0.0062 |
| VASP | r2scan+rvv10 (spin, 4f in the core) | 500 | Sb5Bi1Er6 | 28.767 | 30 | −402.00353 |  | 0.0051 |
| VASP | r2scan+rvv10 (4f in the core) | 500 | Sb5Bi1Er6 | 28.767 | 30 | −402.00353 |  | 0.0047 |
| VASP | r2scan+rvv10 (4f in the core) | 600 | Sb5Bi1Er6 | 28.767 | 46 | −402.02012 | 0.119 | 0.0071 |
| VASP | r2scan+rvv10 (spin) | 500 | Ta14Sb2 | 18.386 | 3 | −762.71457 |  | 0.2365 |
| VASP | r2scan+rvv10 | 600 | Ta14Sb2 | 18.282 | 4 | −762.79897 | 0.098 | 0.0252 |
| VASP | r2scan+rvv10 (spin) | 500 | Ta14Sb2 | 18.282 | 10 | −762.70097 |  | 0.0714 |
| VASP | r2scan+rvv10 | 500 | Ta14Sb2 | 18.282 | 10 | −762.70097 |  | 0.0735 |
| VASP | r2scan+rvv10 | 600 | Ta14Sb2 | 18.282 | 16 | −762.78445 | −0.197 | 0.0590 |
